# Thermoelectric transport: MgAlAt5, polymorph S4

The nominal charges in MgAlAt5 are Mg +2, Al +3 and At -1.

Seebeck coefficient from the bands alone at 300 K, by net doping, for S4 with a gap of 2.97 eV, in μV/K (VASP, r²SCAN without spin–orbit coupling; BoltzTraP2; ± is the largest change with a tenth of the k-points left out)
| State | Carriers | 10¹⁸ per cm³ | 10¹⁹ | 10²⁰ | 10¹⁹, with the rate following the density of states |
| --- | --- | --- | --- | --- | --- |
| S4 | holes | +546 | +350 ± 3 | +171 | +307 |
| S4 | electrons | −311 | −135 ± 1 | −30 | −91 |

No power factor or zT
Neither is given for holes and electrons, since their scattering wasn't calculated.
